# Local structure and the atoms' vibrations: KLuBr4, polymorph S6

The nominal charges in KLuBr4 are K +1, Lu +3 and Br -1.

Local structure and the atoms' vibrations of polymorph S6: near contacts, from the learned potential's harmonic phonons
| Pair | Contacts in the primitive cell | Mean length (Å) | Static variance (Å²) | Thermal σ² at 20 K (Å²) | At 300 K | Range of lengths (Å) | Range of σ² at 300 K |
| --- | --- | --- | --- | --- | --- | --- | --- |
| K–Br from 3.24 Å | 28 | 3.325 | 0.0030 | 0.0064 | 0.0318 | 3.244 to 3.411 | 0.0248 to 0.0393 |
| K–Br from 4.03 Å | 4 | 4.025 | 0.0000 | 0.0123 | 0.1039 | 4.025 to 4.025 | 0.1039 to 0.1039 |
| K–Br from 4.34 Å | 4 | 4.341 | 0.0000 | 0.0113 | 0.0894 | 4.341 to 4.341 | 0.0894 to 0.0894 |
| Lu–Br | 24 | 2.740 | 0.0058 | 0.0020 | 0.0059 | 2.634 to 2.825 | 0.0040 to 0.0076 |

The atoms' vibrations in S6, where β is the reduced partition function ratio for a nominal isotope one unit heavier than the element's mean mass
| Element | Kinetic energy at 300 K (meV) | Mean force constant (N/m) | 1000 ln β per mass unit at 300 K | At 600 K |
| --- | --- | --- | --- | --- |
| K | 39.63 | 27 | 0.82 | 0.21 |
| Br | 39.73 | 61 | 0.46 | 0.11 |
| Lu | 39.91 | 159 | 0.25 | 0.06 |

Limits and warnings
The motion is harmonic, so the peaks are symmetric. These values have no error bar of their own. In a shaken cell the potential's harmonic forces are 1.00 times r²SCAN+rVV10's, and σ² goes as the inverse square root of that ratio when cold and as its inverse when hot.
With the force constants interpolated between the supercell's own wave vectors, S6 has imaginary modes down to 0.20i THz, which are left out of any sum that meets them. At q = (0, 2/5, −1/5) in the conventional cell's reciprocal axes, interpolation gives 0.20i THz, and a supercell that holds that wave vector gives 0.35 THz. So that mode is an artefact of the interpolation.
In S6 43% of the rms force at 600 K isn't harmonic, so its values at that temperature and above are rough.
For K in S6 45% of the rms force isn't harmonic at 300 K, so that element's motion is rough from there.
No separate long-range electric term is added to the phonons, so the splitting of longitudinal from transverse optical modes is missing at Γ and rough near it.

Wall time and hardware
The phonons, the pair distributions and the neutron spectra together, in the learned potential, for S6 (24 atoms in the cell): 12 s on one H100 and 20 CPU cores, both shared with up to five other calculations.
